# A shear to the peak of the stress for S1: Ba4Ti3Si3

Its self-consistent runs, the preliminary ones and those for corrections included. Energies and band edges depend on the cutoff and k-points, and different programs and functionals share no zero
| Program | Functional | Cutoff (eV) | Cell | Å³/atom | k-points | Energy (eV) | Pressure (GPa) | Largest force (eV/Å) |
| --- | --- | --- | --- | --- | --- | --- | --- | --- |
| Our DFT code | r2scan+rvv10 | 500 | Ba8Ti6Si6 | 34.568 | 15 | −66558.85416 | 0.000 | 0.0003 |
| Our DFT code | r2scan+rvv10 | 500 | Ba8Ti6Si6 | 34.568 | 25 | −66558.84585 | 0.008 | 0.0075 |
| Our DFT code | r2scan+rvv10 | 500 | Ba8Ti6Si6 | 34.568 | 35 | −66558.84266 | 0.007 | 0.0007 |
| Our DFT code | r2scan+rvv10 | 500 | Ba8Ti6Si6 | 34.914 | 35 | −66558.83149 | −0.255 | 0.0001 |
| Our DFT code | r2scan+rvv10 | 500 | Ba8Ti6Si6 | 34.914 | 35 | −66558.83132 | −0.247 | 0.0004 |
| Our DFT code | r2scan+rvv10 | 500 | Ba8Ti6Si6 | 34.914 | 35 | −66558.83868 | −0.081 | 0.0004 |
| Our DFT code | r2scan+rvv10 | 500 | Ba8Ti6Si6 | 34.505 | 35 | −66558.84346 | 0.003 | 0.0018 |
| Our DFT code | r2scan+rvv10 | 500 | Ba8Ti6Si6 | 34.519 | 35 | −66558.84339 | −0.001 | 0.0006 |
| Our DFT code | r2scan+rvv10 | 500 | Ba8Ti6Si6 | 34.369 | 35 | −66558.82940 | −0.021 | 0.0004 |
| Our DFT code | r2scan+rvv10 | 500 | Ba8Ti6Si6 | 34.530 | 35 | −66558.83041 | 0.004 | 0.0002 |
| Our DFT code | r2scan+rvv10 | 500 | Ba8Ti6Si6 | 34.516 | 35 | −66558.83060 | −0.001 | 0.0007 |
| Our DFT code | r2scan+rvv10 | 500 | Ba8Ti6Si6 | 34.512 | 35 | −66558.78317 | −0.008 | 0.0001 |
| Our DFT code | r2scan+rvv10 | 500 | Ba8Ti6Si6 | 34.552 | 35 | −66558.78283 | −0.001 | 0.0013 |
| Our DFT code | r2scan+rvv10 | 500 | Ba8Ti6Si6 | 34.588 | 35 | −66558.80656 | 0.035 | 0.0001 |
| Our DFT code | r2scan+rvv10 | 500 | Ba8Ti6Si6 | 34.541 | 35 | −66558.80954 | −0.001 | 0.0004 |
| Our DFT code | r2scan+rvv10 | 500 | Ba8Ti6Si6 | 34.531 | 35 | −66558.80959 | −0.001 | 0.0005 |
